# The study of a defect for S1: Tl2GaRhF6

Its self-consistent runs, the preliminary ones and those for corrections included. Energies and band edges depend on the cutoff and k-points, and different programs and functionals share no zero. A gap that is reported also takes in k-points off these meshes
| Program | Functional | Cutoff (eV) | Cell | Å³/atom | k-points | Energy (eV) | Band edges on its mesh (eV) | Pressure (GPa) | Largest force (eV/Å) |
| --- | --- | --- | --- | --- | --- | --- | --- | --- | --- |
| Our DFT code | r2scan+rvv10 | 500 | Tl8Ga4Rh4F24 | 15.462 | 10 | −151893.92236 | 7.3143 8.2699 | −0.456 | 0.1113 |
| Our DFT code | r2scan+rvv10 | 500 | Tl8Ga4Rh4F24 | 15.405 | 19 | −151893.93276 | 7.3509 8.2891 | −0.001 | 0.0018 |
| Our DFT code | r2scan+rvv10 | 500 | Tl8Ga4Rh4F24 | 15.405 | 52 | −151893.93281 | 7.3509 8.2698 | −0.001 | 0.0018 |
| Our DFT code | r2scan+rvv10 | 500 | Tl8Ga4Rh4F24 | 15.405 | 37 | −151893.93278 | 7.3509 8.2966 | −0.001 | 0.0017 |
| Our DFT code | r2scan (the frozen core as stored) | 500 | Tl8Ga4Rh4F24 | 15.405 | 10 | −151939.50887 | 7.3728 8.3440 | 1.318 | 0.0259 |
| Our DFT code | r2scan (the frozen core as stored) | 500 | Tl8Ga4Rh4F24 | 15.405 | 37 | −151939.50893 | 7.3727 8.3274 | 1.318 | 0.0259 |
| Our DFT code | r2scan (the frozen core as stored) | 500 | Tl8Ga4Rh4F24 | 15.405 | 37 | −151939.50893 | 7.3727 8.3274 |  |  |
| Our DFT code | hse06 (the frozen core as stored) | 500 | Tl8Ga4Rh4F24 | 15.405 | 6 | −151740.13765 | 6.4633 8.5440 |  |  |
| Our DFT code | r2scan (the frozen core as stored) | 500 | Tl8Ga4Rh4F24 | 15.405 | 26 | −151939.50896 | 7.3727 8.3215 | 1.318 | 0.0259 |
| VASP | r2scan | 420 | Tl8Ga4Rh4F24 | 15.405 | 26 | −726.17973 |  | −2.076 | 0.2004 |
| VASP | r2scan+rvv10 | 420 | Tl8Ga4Rh4F24 | 15.405 | 26 | −714.47920 |  | −3.302 | 0.2153 |
| Our DFT code | r2scan | 500 | Tl8Ga4Rh4F24 | 15.405 | 10 | −151939.54177 | 7.3715 8.3421 | 1.331 | 0.0196 |
| Our DFT code | r2scan | 500 | Tl8Ga4Rh4F24 | 15.405 | 37 | −151939.54183 | 7.3714 8.3254 | 1.331 | 0.0197 |
| Our DFT code | r2scan | 500 | Tl8Ga4Rh4F24 | 15.405 | 26 | −151939.54185 | 7.3714 8.3463 |  |  |
| VASP | r2scan+rvv10 | 420 | Ga4 | 19.199 | 120 | −44.13545 |  | −1.199 | 0.0065 |
| VASP | r2scan+rvv10 | 420 | Mg2 | 22.578 | 105 | −8.04282 |  | −0.419 | 0.0000 |
| VASP | r2scan+rvv10 | 420 | Rh1 | 13.718 | 120 | −23.98441 |  | −1.080 | 0.0000 |
| VASP | r2scan+rvv10 | 420 | Tl2 | 30.055 | 95 | −105.62103 |  | −0.894 | 0.0000 |
| Our DFT code | r2scan+rvv10 (spin) | 500 | Ga2Tl2F8 | 14.431 | 21 | −36972.59582 | 3.8536 8.7753 | −1.216 | 0.0455 |
| Our DFT code | r2scan+rvv10 | 500 | Ga2Tl2F8 | 14.070 | 13 | −36972.61543 | 4.3060 8.8213 | −0.026 | 0.0185 |
| Our DFT code | r2scan+rvv10 | 500 | Ga2Tl2F8 | 14.071 | 13 | −36972.61548 | 4.3007 8.8222 | 0.004 | 0.0037 |
| Our DFT code | r2scan+rvv10 | 500 | Ga2Tl2F8 | 14.071 | 58 | −36972.61541 | 4.3007 8.8222 | 0.005 | 0.0038 |
| Our DFT code | r2scan+rvv10 (spin) | 500 | Tl3F6Rh1 | 18.293 | 21 | −45637.89399 | 5.6588 7.9418 | −1.371 | 0.0726 |
| Our DFT code | r2scan+rvv10 | 500 | Tl3F6Rh1 | 17.710 | 13 | −45637.91976 | 6.0666 8.2689 | −0.088 | 0.0313 |
| Our DFT code | r2scan+rvv10 | 500 | Tl3F6Rh1 | 17.672 | 13 | −45637.92056 | 6.1001 8.3186 | −0.002 | 0.0033 |
| Our DFT code | r2scan+rvv10 | 500 | Tl3F6Rh1 | 17.672 | 72 | −45637.92044 | 6.1001 8.3382 | −0.002 | 0.0034 |
| Our DFT code | r2scan+rvv10 (spin) | 500 | Mg2F4 | 10.794 | 24 | −7101.04069 | 1.8489 9.8710 | −0.503 | 0.0111 |
| Our DFT code | r2scan+rvv10 | 500 | Mg2F4 | 10.754 | 18 | −7101.04112 | 1.8849 9.9322 | −0.099 | 0.0040 |
| Our DFT code | r2scan+rvv10 | 500 | Mg2F4 | 10.754 | 70 | −7101.04113 | 1.8849 9.9322 | −0.098 | 0.0040 |
| Our DFT code | r2scan+rvv10 (spin) | 500 | Ga2Tl6F12 | 17.694 | 12 | −86035.44664 | 4.0021 8.2428 | −1.094 | 0.0474 |
| Our DFT code | r2scan+rvv10 | 500 | Ga2Tl6F12 | 17.133 | 9 | −86035.53221 | 4.4314 8.5565 | −0.105 | 0.0438 |
| Our DFT code | r2scan+rvv10 | 500 | Ga2Tl6F12 | 17.092 | 9 | −86035.53495 | 4.4848 8.5872 | −0.003 | 0.0020 |
| Our DFT code | r2scan+rvv10 | 500 | Ga2Tl6F12 | 17.092 | 40 | −86035.53512 | 4.4848 8.4123 | −0.003 | 0.0020 |
| Our DFT code | r2scan+rvv10 (spin) | 500 | Rh2F6 | 11.730 | 17 | −17680.81969 | 6.9762 8.3654 | −1.414 | 0.0352 |
| Our DFT code | r2scan+rvv10 | 500 | Rh2F6 | 11.417 | 13 | −17680.83490 | 7.3901 8.8163 | 0.083 | 0.0037 |
| Our DFT code | r2scan+rvv10 | 500 | Rh2F6 | 11.417 | 49 | −17680.83495 | 7.3901 8.8163 | 0.084 | 0.0035 |
| Our DFT code | r2scan+rvv10 (spin) | 500 | Rh2F8 | 12.497 | 20 | −19295.67180 | 4.0826 4.2067 | −0.349 | 0.4739 |
| Our DFT code | r2scan+rvv10 (spin) | 500 | Rh2F8 | 12.099 | 20 | −19295.75939 | 4.4855 4.6792 | 0.176 | 0.0423 |
| Our DFT code | r2scan+rvv10 (spin) | 500 | Rh2F8 | 12.099 | 71 | −19295.75934 | 4.5194 4.6793 | 0.177 | 0.0422 |
| Our DFT code | r2scan+rvv10 | 420 | Rh2F8 | 12.099 | 24 | −19295.24131 |  | −0.218 | 0.5029 |
| Our DFT code | r2scan+rvv10 (spin) | 420 | Rh2F8 | 12.099 | 24 | −19295.72361 | 4.5204 4.6779 | 0.206 | 0.0418 |
| Our DFT code | r2scan+rvv10 (spin) | 420 | Rh2F8 | 12.099 | 32 | −19295.71397 | 4.3956 4.7941 | 0.265 | 0.0755 |
| Our DFT code | r2scan+rvv10 (spin) | 420 | Rh4F16 | 12.099 | 20 | −38591.43687 | 4.4621 4.7274 | 0.244 | 0.0620 |
| Our DFT code | r2scan+rvv10 (spin) | 500 | Rh2F8 | 12.099 | 64 | −19295.75934 | 4.5162 4.6793 | 0.177 | 0.0422 |
| Our DFT code | r2scan+rvv10 (spin) | 500 | Rh8F40 | 13.284 | 8 | −83642.28403 | 2.1106 2.4371 | −0.957 | 0.4732 |
| Our DFT code | r2scan+rvv10 (spin) | 500 | Rh8F40 | 12.561 | 8 | −83642.56414 | 2.7097 3.1377 | 0.001 | 0.0189 |
| Our DFT code | r2scan+rvv10 (spin) | 500 | Rh8F40 | 12.561 | 36 | −83642.56414 | 2.7097 3.1327 | 0.001 | 0.0189 |
| Our DFT code | r2scan+rvv10 | 420 | Rh8F40 | 12.561 | 11 | −83637.59035 |  | −0.281 | 0.4718 |
| Our DFT code | r2scan+rvv10 (spin) | 420 | Rh8F40 | 12.561 | 11 | −83642.39378 | 2.7109 3.1334 | 0.029 | 0.0200 |
| Our DFT code | r2scan+rvv10 (spin) | 420 | Rh8F40 | 12.561 | 11 | −83642.35014 | 2.6321 3.1707 | 0.032 | 0.0411 |
| Our DFT code | r2scan+rvv10 (spin) | 420 | Rh8F40 | 12.561 | 11 | −83642.35353 | 2.6793 3.1423 | 0.040 | 0.0312 |
| Our DFT code | r2scan+rvv10 (spin) | 420 | Rh8F40 | 12.561 | 11 | −83642.36602 | 2.6243 3.1624 | 0.033 | 0.0467 |
| Our DFT code | r2scan+rvv10 (spin) | 420 | Rh8F40 | 12.561 | 11 | −83642.34798 | 2.6679 3.1614 | 0.042 | 0.0495 |
| Our DFT code | r2scan+rvv10 (spin) | 500 | Rh8F40 | 12.561 | 26 | −83642.56415 | 2.7097 3.1337 | 0.001 | 0.0189 |
